# Phonons of Cr2S3O12 in DFT: CrGaS3O12

Calculated with VASP (r²SCAN+rVV10) and phonopy.

## The displacements

| Run | Atom | Displacement (Å) | Energy above the undisplaced cell (meV) | Restoring force over displacement (eV/Å²) | Electronic steps |
| --- | --- | --- | --- | --- | --- |
| 1 | O 1 | −0.0100 0.0173 0.0000 | 5.65 | 24.806 | 20 |
| 2 | O 1 | 0.0100 0.0173 0.0000 | 2.91 | 11.762 | 21 |
| 3 | O 1 | 0.0000 0.0107 −0.0169 | 12.07 | 56.886 | 21 |
| 4 | O 7 | −0.0100 0.0173 0.0000 | 6.00 | 26.669 | 20 |
| 5 | O 7 | 0.0100 0.0173 0.0000 | 2.95 | 13.016 | 21 |
| 6 | O 7 | 0.0000 0.0107 −0.0169 | 3.16 | 14.084 | 21 |
| 7 | O 13 | −0.0100 0.0173 0.0000 | 7.00 | 33.683 | 21 |
| 8 | O 13 | 0.0100 0.0173 0.0000 | 9.40 | 44.764 | 21 |
| 9 | O 13 | 0.0000 0.0107 −0.0169 | 3.74 | 16.717 | 21 |
| 10 | O 19 | −0.0100 0.0173 0.0000 | 3.54 | 14.986 | 21 |
| 11 | O 19 | 0.0100 0.0173 0.0000 | 6.21 | 26.260 | 20 |
| 12 | O 19 | 0.0000 0.0107 −0.0169 | 3.05 | 12.408 | 24 |
| 13 | S 25 | −0.0100 0.0173 0.0000 | 16.01 | 78.338 | 20 |
| 14 | S 25 | 0.0100 0.0173 0.0000 | 15.07 | 72.707 | 20 |
| 15 | S 25 | 0.0000 0.0107 −0.0169 | 15.87 | 76.955 | 21 |
| 16 | Cr 31 | 0.0000 0.0107 −0.0169 | 5.00 | 22.379 | 20 |
| 17 | Cr 33 | 0.0000 0.0107 −0.0169 | 5.18 | 23.387 | 21 |
| 18 | O 1 | 0.0100 −0.0173 0.0000 | 5.43 | 24.997 | 20 |
| 19 | O 1 | −0.0100 −0.0173 0.0000 | 2.90 | 11.699 | 20 |
| 20 | O 1 | 0.0000 −0.0107 0.0169 | 10.60 | 51.031 | 20 |
| 21 | O 7 | 0.0100 −0.0173 0.0000 | 5.66 | 26.056 | 21 |
| 22 | O 7 | −0.0100 −0.0173 0.0000 | 3.38 | 13.053 | 21 |
| 23 | O 7 | 0.0000 −0.0107 0.0169 | 3.62 | 14.235 | 20 |
| 24 | O 13 | 0.0100 −0.0173 0.0000 | 8.24 | 37.010 | 21 |
| 25 | O 13 | −0.0100 −0.0173 0.0000 | 10.53 | 49.394 | 20 |
| 26 | O 13 | 0.0000 −0.0107 0.0169 | 4.11 | 16.961 | 20 |
| 27 | O 19 | 0.0100 −0.0173 0.0000 | 3.53 | 14.703 | 24 |
| 28 | O 19 | −0.0100 −0.0173 0.0000 | 5.09 | 24.668 | 20 |
| 29 | O 19 | 0.0000 −0.0107 0.0169 | 3.01 | 12.191 | 20 |
| 30 | S 25 | 0.0100 −0.0173 0.0000 | 15.70 | 74.693 | 20 |
| 31 | S 25 | −0.0100 −0.0173 0.0000 | 16.05 | 77.436 | 20 |
| 32 | S 25 | 0.0000 −0.0107 0.0169 | 16.03 | 76.864 | 25 |
| 33 | Cr 31 | 0.0000 −0.0107 0.0169 | 5.11 | 22.456 | 21 |
| 34 | Cr 33 | 0.0000 −0.0107 0.0169 | 5.26 | 23.065 | 20 |

## The run that the report quotes

```
DAV:  14    -0.311214831923E+03   -0.28276E-02   -0.68910E-03 16912   0.717E-01    0.152E-01
DAV:  15    -0.311215251025E+03   -0.41910E-03   -0.13362E-03 16768   0.262E-01    0.105E-01
DAV:  16    -0.311215320368E+03   -0.69342E-04   -0.58091E-04 16688   0.174E-01    0.364E-02
DAV:  17    -0.311215350348E+03   -0.29980E-04   -0.44439E-05 15568   0.467E-02    0.282E-02
DAV:  18    -0.311215352696E+03   -0.23482E-05   -0.12574E-05 12424   0.317E-02    0.131E-02
DAV:  19    -0.311215360562E+03   -0.78657E-05   -0.92525E-06 11160   0.215E-02    0.483E-03
DAV:  20    -0.311215361174E+03   -0.61277E-06   -0.96786E-07  7504   0.182E-02
   1 F= -.31121536E+03 E0= -.31121536E+03  d E =-.664980E-20  mag=    12.0000
```

```
  FREE ENERGIE OF THE ION-ELECTRON SYSTEM (eV)
  ---------------------------------------------------
  free  energy   TOTEN  =      -311.21536117 eV

  energy  without entropy=     -311.21536117  energy(sigma->0) =     -311.21536117
 POSITION                                       TOTAL-FORCE (eV/Angst)
 -----------------------------------------------------------------------------------
      3.17265      8.38723     -4.22403         0.011562     -0.006244      0.020055
     -0.77684     12.53689     -4.22403        -0.001719      0.014251      0.016317
     -2.39581      7.04169     -4.22403        -0.010553     -0.007775      0.006943
     -3.17265     10.25665     -3.10188         0.003253     -0.000604     -0.012688
      0.77684      6.10699     -3.10188         0.008505      0.000068     -0.013652
      2.39581     11.60218     -3.10188        -0.130180     -0.091798      0.098122
     -0.20052     15.57889     -6.55070         0.034840     -0.015835     -0.034453
     -1.28190     13.01126     -6.55070         0.001654      0.043985     -0.035491
      1.48242     13.35857     -6.55070        -0.026412     -0.013934     -0.043898
      0.20052      3.06499     -0.77521        -0.005861     -0.012196      0.003612
      1.28190      5.63262     -0.77521         0.018564      0.000678      0.003655
     -1.48242      5.28530     -0.77521        -0.240057     -0.251893     -0.213401
      3.02313     10.48241     -5.38394        -0.003084      0.006998     -0.007184
     -2.51656     11.35980     -5.38394        -0.008730     -0.006122      0.000428
     -0.50656      6.12360     -5.38394         0.013203     -0.003070     -0.004845
     -3.02313      8.16147     -1.94198         0.011451     -0.011678     -0.000221
      2.51656      7.28407     -1.94198         0.015159      0.027126     -0.001459
      0.50656     12.52027     -1.94198        -0.017352     -0.173876      0.025038
      1.49506      8.68920     -5.86522         0.009415     -0.015578      0.001967
     -0.19956     10.93307     -5.86522         0.019089      0.001477      0.000709
     -1.29550      8.34355     -5.86522        -0.009344      0.007941     -0.005011
     -1.49506      9.95468     -1.46070         0.054229      0.016800      0.017000
      0.19956      7.71081     -1.46070        -0.027630      0.045840      0.014411
      1.29550     10.30033     -1.46070        -0.248130     -0.753445      0.171176
      1.68491     11.65077     -1.81503         0.749670      1.365753     -0.098891
     -2.87929      9.61670     -1.81503        -0.046629     -0.010803     -0.008754
      1.18436      6.68102     -1.81503        -0.004270     -0.057307      0.000694
     -1.69491      6.97579     -5.51088         0.019410      0.014736      0.040389
      2.87929      9.02717     -5.51088        -0.025043      0.016672      0.011149
     -1.18436     11.96286     -5.51088         0.000580     -0.027691      0.004308
      0.00000      4.66096     -4.17138        -0.022602     -0.000035      0.022226
      0.00000     13.98291     -3.15454         0.020180     -0.021746      0.004192
     -0.00000      9.32194     -6.99705        -0.077349      0.024459     -0.063621
      0.00000      9.32194     -0.32886        -0.085820     -0.105155      0.081177
 -----------------------------------------------------------------------------------
    total drift:                               -0.000250      0.000309     -0.000044
```

## Frequencies at the wave vectors that the supercell holds, in THz

Further known sources of error: the phonons' missing dipole–dipole term.
